# A search for the first reaction for S8: In4TeCl16

Its self-consistent runs, the preliminary ones and those for corrections included. Energies and band edges depend on the cutoff and k-points, and different programs and functionals share no zero
| Program | Functional | Cutoff (eV) | Cell | Å³/atom | k-points | Energy (eV) | Pressure (GPa) | Largest force (eV/Å) |
| --- | --- | --- | --- | --- | --- | --- | --- | --- |
| VASP | r2scan+rvv10 (spin) | 500 | In2Cl6 | 28.165 | 10 | −90.39908 |  | 0.0186 |
| VASP | r2scan+rvv10 | 600 | In2Cl6 | 26.297 | 7 | −90.45019 | −0.010 | 0.0026 |
| VASP | r2scan+rvv10 | 600 | In2Cl6 | 26.297 | 33 | −90.45183 | 0.076 | 0.0034 |
| VASP | r2scan+rvv10 (spin) | 500 | Te8Cl32 | 33.565 | 4 | −416.43815 |  | 0.1289 |
| VASP | r2scan+rvv10 | 600 | Te8Cl32 | 29.219 | 2 | −417.06183 | −0.003 | 0.0088 |
| VASP | r2scan+rvv10 | 600 | Te8Cl32 | 29.219 | 8 | −417.07422 | 0.060 | 0.0093 |
| VASP | r2scan+rvv10 (spin) | 500 | Cl4Pt4Te4 | 26.655 | 7 | −334.70303 |  | 0.2236 |
| VASP | r2scan+rvv10 (spin) | 600 | Cl4Pt4Te4 | 25.659 | 8 | −335.04738 | −0.050 | 0.0093 |
| VASP | r2scan+rvv10 (spin) | 600 | Cl4Pt4Te4 | 25.655 | 8 | −335.04744 | −0.047 | 0.0091 |
| VASP | r2scan+rvv10 (spin) | 500 | Cl4Pt4Te4 | 25.659 | 15 | −334.97755 |  | 0.0797 |
| VASP | r2scan+rvv10 | 500 | Cl4Pt4Te4 | 25.659 | 15 | −334.97756 |  | 0.0801 |
| VASP | r2scan+rvv10 (spin) | 500 | Cl4Pt4Te4 | 25.659 | 20 | −334.97753 |  | 0.0801 |
| VASP | r2scan+rvv10 (spin) | 500 | Cl4Pt4Te4 | 25.659 | 15 | −334.97756 |  | 0.0799 |
| VASP | r2scan+rvv10 (spin) | 500 | Cl8Pt8Te8 | 25.659 | 9 | −669.95546 |  | 0.0799 |
| VASP | r2scan+rvv10 | 600 | Cl4Pt4Te4 | 25.659 | 26 | −335.02610 | −0.012 | 0.0743 |
| VASP | r2scan+rvv10 (spin) | 500 | Te2Pt2Cl4 | 29.012 | 10 | −180.38849 |  | 0.2995 |
| VASP | r2scan+rvv10 | 600 | Te2Pt2Cl4 | 25.319 | 8 | −180.56265 | 0.033 | 0.0116 |
| VASP | r2scan+rvv10 | 600 | Te2Pt2Cl4 | 25.324 | 10 | −180.56405 | −0.000 | 0.0020 |
| VASP | r2scan+rvv10 | 600 | Te2Pt2Cl4 | 25.324 | 33 | −180.57056 | 0.044 | 0.0087 |
| VASP | r2scan+rvv10 (spin) | 500 | Cl12Te2Pt1 | 29.067 | 7 | −181.55935 |  | 0.1951 |
| VASP | r2scan+rvv10 | 600 | Cl12Te2Pt1 | 26.579 | 7 | −181.72521 | 0.049 | 0.0174 |
| VASP | r2scan+rvv10 | 600 | Cl12Te2Pt1 | 26.579 | 31 | −181.72538 | 0.129 | 0.0191 |
| VASP | r2scan+rvv10 (spin) | 500 | Te4Pt2Cl1 | 25.912 | 8 | −212.34564 |  | 0.1694 |
| VASP | r2scan+rvv10 | 600 | Te4Pt2Cl1 | 25.002 | 10 | −212.40757 | 0.035 | 0.0056 |
| VASP | r2scan+rvv10 (spin) | 500 | Te4Pt2Cl1 | 25.002 | 20 | −212.40362 |  | 0.0421 |
| VASP | r2scan+rvv10 | 500 | Te4Pt2Cl1 | 25.002 | 20 | −212.40362 |  | 0.0422 |
| VASP | r2scan+rvv10 | 600 | Te4Pt2Cl1 | 25.002 | 42 | −212.41933 | 0.037 | 0.0637 |
